# More states and competing phases in DFT: Rb3Li2Tl2Ag2Sb9O27

DFT here is VASP in r²SCAN+rVV10.

TlAgSb2O6, as DFT relaxed it:
P1; a 7.305, b 7.312, c 17.948, α 89.9, β 90.0, γ 60.2
Tl 0.107 0.566 0.014
Tl 0.670 0.436 0.985
Tl 0.229 0.776 0.319
Tl 0.667 0.907 0.349
Tl 0.604 0.065 0.651
Tl 0.731 0.504 0.683
Ag 0.167 0.672 0.166
Ag 0.022 0.002 0.002
Ag 0.482 0.007 0.499
Ag 0.314 0.339 0.334
Ag 0.852 0.321 0.834
Ag 0.167 0.154 0.668
Sb 0.667 0.173 0.167
Sb 0.502 0.004 0.001
Sb 0.167 0.173 0.167
Sb 0.668 0.672 0.167
Sb 0.998 0.509 0.500
Sb 0.832 0.340 0.334
Sb 0.498 0.507 0.499
Sb 0.997 0.009 0.502
Sb 0.337 0.836 0.834
Sb 0.167 0.671 0.667
Sb 0.837 0.836 0.835
Sb 0.337 0.336 0.832
O 0.966 0.471 0.145
O 0.703 0.209 0.274
O 0.696 0.600 0.274
O 0.967 0.073 0.142
O 0.573 0.470 0.140
O 0.099 0.199 0.276
O 0.369 0.875 0.189
O 0.630 0.137 0.061
O 0.640 0.744 0.060
O 0.367 0.272 0.193
O 0.762 0.875 0.195
O 0.235 0.146 0.059
O 0.294 0.807 0.475
O 0.035 0.543 0.607
O 0.028 0.941 0.610
O 0.297 0.408 0.474
O 0.902 0.807 0.478
O 0.424 0.542 0.606
O 0.700 0.211 0.525
O 0.958 0.481 0.392
O 0.957 0.083 0.395
O 0.700 0.604 0.526
O 0.097 0.209 0.526
O 0.569 0.473 0.393
O 0.635 0.133 0.806
O 0.375 0.865 0.943
O 0.381 0.260 0.939
O 0.635 0.739 0.812
O 0.238 0.134 0.808
O 0.766 0.877 0.942
O 0.041 0.538 0.861
O 0.308 0.797 0.726
O 0.298 0.407 0.725
O 0.038 0.935 0.859
O 0.433 0.538 0.856
O 0.911 0.792 0.729
Tl has 5 O at 2.53–2.89 Å; Ag has 6 O at 2.48–2.73 Å; Sb has 6 O at 1.96–2.00 Å.

The relaxation of TlAgSb2O6 on the coarser k-mesh, printed by the script:
step    energy/eV  volume/Å³  force/(eV/Å)  pressure/GPa  cycles
   1  -1019.14235    817.952        0.1852         3.071      11
   2  -1019.30936    831.015        0.0674         0.053      22
   3  -1019.29867    832.544         0.123        -0.111      16
   4  -1019.30952     831.59        0.0274         0.071      19

VASP's OSZICAR for TlAgSb2O6, on the final 4×4×2 k-mesh:
       N       E                     dE             d eps       ncg     rms          rms(c)
DAV:   1    -0.101930931375E+04   -0.10193E+04   -0.13737E+01 28170   0.277E+01    0.500E+00
DAV:   2    -0.101933667173E+04   -0.27358E-01   -0.13330E+00 29880   0.101E+01    0.275E+00
DAV:   3    -0.101934951962E+04   -0.12848E-01   -0.33531E-01 30000   0.614E+00    0.107E+00
DAV:   4    -0.101935311304E+04   -0.35934E-02   -0.72242E-02 30000   0.206E+00    0.976E-01
DAV:   5    -0.101935523572E+04   -0.21227E-02   -0.14774E-02 30000   0.753E-01    0.673E-01
DAV:   6    -0.101935382074E+04    0.14150E-02   -0.15227E-02 29085   0.149E+00    0.217E-01
DAV:   7    -0.101935395174E+04   -0.13100E-03   -0.30236E-03 29310   0.409E-01    0.348E-02
DAV:   8    -0.101935403187E+04   -0.80121E-04   -0.73727E-04 25590   0.151E-01    0.591E-02
DAV:   9    -0.101935404065E+04   -0.87823E-05   -0.26348E-04 18720   0.137E-01    0.118E-02
DAV:  10    -0.101935404001E+04    0.63505E-06   -0.76290E-05 14265   0.964E-02
   1 F= -.10193540E+04 E0= -.10193540E+04  d E =-.116686E-74

RbTlAgSb3O9, as DFT relaxed it:
P-1; a 5.330, b 9.178, c 10.890, α 91.0, β 94.0, γ 102.6
Rb 2i 0.465 0.353 0.382
Tl 2i 0.269 0.968 0.812
Ag 2i 0.946 0.310 0.115
Sb 2i 0.560 0.606 0.116
Sb 2i 0.890 0.291 0.766
Sb 2i 0.784 0.062 0.551
O 2i 0.582 0.400 0.060
O 2i 0.905 0.718 0.073
O 2i 0.230 0.522 0.195
O 2i 0.935 0.086 0.726
O 2i 0.234 0.407 0.727
O 2i 0.744 0.268 0.592
O 2i 0.557 0.208 0.843
O 2i 0.100 0.130 0.464
O 2i 0.441 0.953 0.606
Rb has 5 O at 2.71–2.96 Å; Tl has 3 O at 2.40–2.50 Å; Ag has 3 O at 2.28–2.31 Å; Sb has 6 O at 1.98–2.02 Å; Tl–Ag contacts of 2.72 Å.

The relaxation of RbTlAgSb3O9 on the coarser k-mesh, printed by the script:
step   energy/eV  volume/Å³  force/(eV/Å)  pressure/GPa  cycles
   1  -473.55517     514.13        0.3658          2.33      29
   2  -473.55825    524.445        0.4555         1.221      25
   3  -473.62791    522.187        0.1604        -0.196      29
   4  -473.63327    516.858        0.1122        -0.061      29
   5  -473.64727    518.438         0.018         0.057      17

VASP's OSZICAR for RbTlAgSb3O9, on the final 5×3×2 k-mesh:
       N       E                     dE             d eps       ncg     rms          rms(c)
DAV:   1    -0.473601229187E+03   -0.47360E+03   -0.73593E+00 10792   0.305E+01    0.249E+01
DAV:   2    -0.473633417436E+03   -0.32188E-01   -0.95234E-01 10712   0.138E+01    0.173E+01
DAV:   3    -0.473646594375E+03   -0.13177E-01   -0.26713E-01 10904   0.711E+00    0.609E+00
DAV:   4    -0.473645720584E+03    0.87379E-03   -0.86790E-02 11392   0.477E+00    0.261E+00
DAV:   5    -0.473648154077E+03   -0.24335E-02   -0.27006E-02 11392   0.173E+00    0.175E+00
DAV:   6    -0.473649052854E+03   -0.89878E-03   -0.11205E-02 11392   0.105E+00    0.834E-01
DAV:   7    -0.473649539426E+03   -0.48657E-03   -0.56178E-03 11392   0.627E-01    0.802E-01
DAV:   8    -0.473649813824E+03   -0.27440E-03   -0.31151E-03 11392   0.516E-01    0.446E-01
DAV:   9    -0.473649996261E+03   -0.18244E-03   -0.18848E-03 11392   0.390E-01    0.333E-01
DAV:  10    -0.473650101710E+03   -0.10545E-03   -0.11377E-03 11392   0.315E-01    0.210E-02
DAV:  11    -0.473650174977E+03   -0.73267E-04   -0.73534E-04 11392   0.198E-01    0.976E-02
DAV:  12    -0.473650223663E+03   -0.48686E-04   -0.49157E-04 11048   0.184E-01    0.218E-01
DAV:  13    -0.473650256291E+03   -0.32628E-04   -0.33390E-04  9112   0.126E-01    0.371E-01
DAV:  14    -0.473650278372E+03   -0.22081E-04   -0.23126E-04  8872   0.125E-01    0.429E-01
DAV:  15    -0.473650293620E+03   -0.15248E-04   -0.15370E-04  8032   0.838E-02    0.497E-01
DAV:  16    -0.473650303535E+03   -0.99150E-05   -0.99765E-05  7384   0.828E-02    0.510E-01
DAV:  17    -0.473650310948E+03   -0.74132E-05   -0.60960E-05  6640   0.632E-02
   1 F= -.47365031E+03 E0= -.47365031E+03  d E =-.260316E-19

RbAgSb2O6, as DFT relaxed it:
P-1; a 5.377, b 5.378, c 12.183, α 82.8, β 82.6, γ 60.4
Rb 2i 0.676 0.176 0.458
Ag 2i 0.251 0.731 0.956
Sb 2i 0.058 0.544 0.235
Sb 2i 0.395 0.881 0.230
O 2i 0.694 0.400 0.674
O 2i 0.891 0.809 0.672
O 2i 0.705 0.795 0.328
O 2i 0.126 0.846 0.140
O 2i 0.359 0.234 0.141
O 2i 0.254 0.387 0.859
Rb has 6 O at 2.67–3.07 Å; Ag has 4 O at 2.30–2.45 Å; Sb has 6 O at 2.00–2.03 Å.

The relaxation of RbAgSb2O6 on the coarser k-mesh, printed by the script:
step   energy/eV  volume/Å³  force/(eV/Å)  pressure/GPa  cycles
   1   -269.2277    298.755        0.3723         2.625      18
   2  -269.28333     302.58        0.0335         0.152      34
   3  -269.28341    302.936        0.0305        -0.017      38
   4   -269.2838    302.909        0.0188         0.085      34

VASP's OSZICAR for RbAgSb2O6, on the final 5×5×2 k-mesh:
       N       E                     dE             d eps       ncg     rms          rms(c)
DAV:   1     0.404967973786E+04    0.40497E+04   -0.71351E+04 11683   0.148E+04
DAV:   2     0.141284120480E+04   -0.26368E+04   -0.23596E+04 10778   0.352E+03
DAV:   3     0.108385315216E+03   -0.13045E+04   -0.12302E+04 11497   0.893E+02
DAV:   4    -0.259105453842E+03   -0.36749E+03   -0.35167E+03 11835   0.481E+02
DAV:   5    -0.340129528435E+03   -0.81024E+02   -0.78057E+02 11896   0.345E+02
DAV:   6    -0.363997433118E+03   -0.23868E+02   -0.23110E+02 12320   0.170E+02    0.829E+02
DAV:   7    -0.279243974064E+03    0.84753E+02   -0.16884E+02 12168   0.101E+02    0.291E+02
DAV:   8    -0.276160356358E+03    0.30836E+01   -0.31692E+01 12376   0.628E+01    0.966E+01
DAV:   9    -0.272968144158E+03    0.31922E+01   -0.10983E+01 12376   0.420E+01    0.448E+01
DAV:  10    -0.268799040290E+03    0.41691E+01   -0.38433E+01 11952   0.134E+02    0.534E+01
DAV:  11    -0.269749944115E+03   -0.95090E+00   -0.82853E+00 12120   0.187E+01    0.603E+01
DAV:  12    -0.269973637831E+03   -0.22369E+00   -0.12228E+00 12352   0.984E+00    0.813E+01
DAV:  13    -0.269468614060E+03    0.50502E+00   -0.24733E+00 10928   0.287E+01    0.374E+01
DAV:  14    -0.269359154811E+03    0.10946E+00   -0.10911E+00 12368   0.123E+01    0.421E+01
DAV:  15    -0.269381922105E+03   -0.22767E-01   -0.20631E-01 12296   0.414E+00    0.428E+01
DAV:  16    -0.269321778343E+03    0.60144E-01   -0.20469E-01 11264   0.674E+00    0.391E+01
DAV:  17    -0.269335792165E+03   -0.14014E-01   -0.17090E-01 12256   0.334E+00    0.368E+01
DAV:  18    -0.269339456302E+03   -0.36641E-02   -0.26330E-02 12376   0.138E+00    0.372E+01
DAV:  19    -0.269320875801E+03    0.18581E-01   -0.47683E-03 12312   0.119E+00    0.326E+01
DAV:  20    -0.269288337095E+03    0.32539E-01   -0.34794E-02 11320   0.270E+00    0.180E+01
DAV:  21    -0.269287005127E+03    0.13320E-02   -0.33212E-02 12296   0.103E+00    0.128E+01
DAV:  22    -0.269286383334E+03    0.62179E-03   -0.62714E-03 12360   0.468E-01    0.108E+01
DAV:  23    -0.269285494688E+03    0.88865E-03   -0.25410E-03 12328   0.331E-01    0.861E+00
DAV:  24    -0.269284237987E+03    0.12567E-02   -0.45455E-03 12000   0.716E-01    0.501E+00
DAV:  25    -0.269284113035E+03    0.12495E-03   -0.44835E-03 12376   0.281E-01    0.102E+00
DAV:  26    -0.269284353507E+03   -0.24047E-03   -0.20682E-03 11096   0.218E-01    0.940E-01
DAV:  27    -0.269284499104E+03   -0.14560E-03   -0.13882E-03 10656   0.566E-01    0.172E+00
DAV:  28    -0.269284550694E+03   -0.51590E-04   -0.10482E-03 10624   0.280E-01    0.828E-01
DAV:  29    -0.269284554857E+03   -0.41638E-05   -0.56960E-04 10432   0.114E-01    0.227E-01
DAV:  30    -0.269284575450E+03   -0.20593E-04   -0.30000E-04  9136   0.888E-02    0.380E-01
DAV:  31    -0.269284548093E+03    0.27357E-04   -0.12600E-04  7696   0.114E-01    0.176E-01
DAV:  32    -0.269284539471E+03    0.86213E-05   -0.15679E-04 10456   0.134E-01    0.285E-01
DAV:  33    -0.269284541181E+03   -0.17099E-05   -0.38840E-05  6416   0.655E-02
   1 F= -.26928454E+03 E0= -.26928454E+03  d E =-.592691E-34

LiAgSb2O6, as DFT relaxed it:
C2/m; a 5.345, b 9.115, c 10.422, α 90.0, β 93.7, γ 90.0
Li 4i 0.216 0.000 0.070
Ag 4i 0.763 0.000 0.549
Sb 8j 0.722 0.170 0.227
O 8j 0.391 0.822 0.126
O 8j 0.457 0.311 0.666
O 4i 0.622 0.000 0.334
O 4i 0.842 0.000 0.120
Li has 4 O at 1.95–2.10 Å; Ag has 4 O at 2.31–2.46 Å; Sb has 6 O at 1.99–2.03 Å.

The relaxation of LiAgSb2O6 on the coarser k-mesh, printed by the script:
step   energy/eV  volume/Å³  force/(eV/Å)  pressure/GPa  cycles
   1  -246.54984    250.705        0.3794         3.076      13
   2  -246.60789    252.978        0.0322         0.212      15
   3  -246.60824    253.448        0.0482        -0.034      16
   4  -246.60878    253.356        0.0068        -0.019      14

VASP's OSZICAR for LiAgSb2O6, on the final 5×5×3 k-mesh:
       N       E                     dE             d eps       ncg     rms          rms(c)
DAV:   1    -0.246642242360E+03   -0.24664E+03   -0.41829E+00 10400   0.290E+01    0.298E+00
DAV:   2    -0.246599364645E+03    0.42878E-01   -0.45719E-01 10992   0.136E+01    0.149E+00
DAV:   3    -0.246607560119E+03   -0.81955E-02   -0.12835E-01 11136   0.493E+00    0.999E-01
DAV:   4    -0.246608566633E+03   -0.10065E-02   -0.13368E-02 11136   0.127E+00    0.821E-01
DAV:   5    -0.246609983805E+03   -0.14172E-02   -0.25679E-03 11136   0.103E+00    0.201E-01
DAV:   6    -0.246609222264E+03    0.76154E-03   -0.16982E-03 10664   0.118E+00    0.488E-02
DAV:   7    -0.246609284896E+03   -0.62631E-04   -0.67088E-04 11088   0.182E-01    0.354E-02
DAV:   8    -0.246609273455E+03    0.11441E-04   -0.16772E-05  5776   0.951E-02    0.171E-02
DAV:   9    -0.246609274974E+03   -0.15195E-05   -0.67991E-05  8544   0.960E-02    0.181E-02
DAV:  10    -0.246609273646E+03    0.13276E-05   -0.42534E-06  4800   0.604E-02
   1 F= -.24660927E+03 E0= -.24660927E+03  d E =-.579016E-14

RbLiSb2O6, as DFT relaxed it:
P-31m; a 5.276, b 5.276, c 6.558, α 90.0, β 90.0, γ 120.0
Rb 1b 0.000 0.000 0.500
Li 1a 0.000 0.000 0.000
Sb 2c 0.667 0.333 0.000
O 6k 0.356 0.000 0.161
Rb has 6 O at 2.91 Å; Li has 6 O at 2.15 Å; Sb has 6 O at 2.00 Å.

The relaxation of RbLiSb2O6 on the coarser k-mesh, printed by the script:
step   energy/eV  volume/Å³  force/(eV/Å)  pressure/GPa  cycles
   1  -123.55605    155.673        0.3721         2.514      13
   2  -123.56122    158.801        0.3722         1.474      23
   3  -123.58207    158.049        0.0106         0.112      26
   4  -123.58216    158.058        0.0008         0.033      12

VASP's OSZICAR for RbLiSb2O6, on the final 5×5×4 k-mesh:
       N       E                     dE             d eps       ncg     rms          rms(c)
DAV:   1    -0.123588932583E+03   -0.12359E+03   -0.28770E+00  3184   0.267E+01    0.402E+01
DAV:   2    -0.123587203228E+03    0.17294E-02   -0.27459E-01  3296   0.448E+00    0.251E+01
DAV:   3    -0.123584716839E+03    0.24864E-02   -0.12950E-01  3768   0.541E+00    0.108E+01
DAV:   4    -0.123581475520E+03    0.32413E-02   -0.33645E-02  3272   0.220E+00    0.132E+00
DAV:   5    -0.123582205145E+03   -0.72963E-03   -0.63058E-03  2808   0.501E-01    0.290E+00
DAV:   6    -0.123582504073E+03   -0.29893E-03   -0.19547E-03  3448   0.598E-01    0.128E+00
DAV:   7    -0.123582460653E+03    0.43419E-04   -0.67423E-04  3608   0.189E-01    0.911E-01
DAV:   8    -0.123582445253E+03    0.15401E-04   -0.78343E-05  2640   0.516E-02    0.812E-01
DAV:   9    -0.123582406854E+03    0.38399E-04   -0.12761E-04  3136   0.606E-02    0.123E-01
DAV:  10    -0.123582408313E+03   -0.14593E-05   -0.10171E-05  2296   0.253E-02
   1 F= -.12358241E+03 E0= -.12358241E+03  d E =-.148756E-27

Rb2LiAgSb4O12, as DFT relaxed it:
P-1; a 5.286, b 7.606, c 8.763, α 68.6, β 77.2, γ 74.2
Rb 2i 0.663 0.704 0.827
Li 1g 0.000 0.500 0.500
Ag 1b 0.000 0.000 0.500
Sb 2i 0.993 0.838 0.163
Sb 2i 0.495 0.333 0.666
O 2i 0.619 0.916 0.259
O 2i 0.885 0.213 0.613
O 2i 0.956 0.892 0.928
O 2i 0.630 0.298 0.870
O 2i 0.412 0.405 0.436
O 2i 0.114 0.421 0.746
Rb has 6 O at 2.76–3.02 Å; Li has 6 O at 2.12–2.23 Å; Ag has 2 O at 2.08 Å; Sb has 6 O at 1.97–2.07 Å.

The relaxation of Rb2LiAgSb4O12 on the coarser k-mesh, printed by the script:
step   energy/eV  volume/Å³  force/(eV/Å)  pressure/GPa  cycles
   1  -258.14293    308.103        0.3589         2.456      17
   2   -258.1532      314.3        0.3602         1.113      42
   3  -258.19296    312.526        0.0239         0.069      17
   4  -258.19311    312.681        0.0104         0.015      20

VASP's OSZICAR for Rb2LiAgSb4O12, on the final 5×4×3 k-mesh:
       N       E                     dE             d eps       ncg     rms          rms(c)
DAV:   1    -0.260427019101E+03   -0.26043E+03   -0.21511E+01 11848   0.937E+01    0.581E+01
DAV:   2    -0.258157162649E+03    0.22699E+01   -0.14498E+01 13176   0.386E+01    0.438E+01
DAV:   3    -0.258194955312E+03   -0.37793E-01   -0.11135E+00 13600   0.116E+01    0.781E+00
DAV:   4    -0.258188000308E+03    0.69550E-02   -0.14056E-01 13840   0.543E+00    0.492E-01
DAV:   5    -0.258191291282E+03   -0.32910E-02   -0.59718E-02 13888   0.215E+00    0.301E+00
DAV:   6    -0.258192299673E+03   -0.10084E-02   -0.14990E-02 13872   0.995E-01    0.445E-01
DAV:   7    -0.258192778173E+03   -0.47850E-03   -0.59183E-03 13888   0.553E-01    0.119E+00
DAV:   8    -0.258193063984E+03   -0.28581E-03   -0.29063E-03 13856   0.419E-01    0.350E-02
DAV:   9    -0.258193189948E+03   -0.12596E-03   -0.14459E-03 13888   0.266E-01    0.236E-01
DAV:  10    -0.258193273773E+03   -0.83825E-04   -0.83385E-04 13888   0.214E-01    0.399E-02
DAV:  11    -0.258193315799E+03   -0.42026E-04   -0.47413E-04 13552   0.144E-01    0.775E-02
DAV:  12    -0.258193340255E+03   -0.24456E-04   -0.27614E-04 12584   0.120E-01    0.164E-02
DAV:  13    -0.258193355132E+03   -0.14877E-04   -0.15126E-04 10216   0.822E-02    0.216E-02
DAV:  14    -0.258193363987E+03   -0.88551E-05   -0.88516E-05  9040   0.756E-02    0.194E-02
DAV:  15    -0.258193368534E+03   -0.45472E-05   -0.50629E-05  8032   0.541E-02
   1 F= -.25819337E+03 E0= -.25819337E+03  d E =-.321238E-19

AgSbO3, as DFT relaxed it:
Fd-3m (origin choice 1); a 10.264, b 10.264, c 10.264, α 90.0, β 90.0, γ 90.0
Ag 16d 0.375 0.625 0.375
Sb 16c 0.375 0.125 0.375
O 48f 0.700 0.000 0.500
Ag has 6 O at 2.55 Å; Sb has 6 O at 1.97 Å.

The relaxation of AgSbO3 on the coarser k-mesh, printed by the script:
step   energy/eV  volume/Å³  force/(eV/Å)  pressure/GPa  cycles
   1  -269.20107    273.607        0.0144        -1.851      15
   2  -269.22063     270.32        0.0052        -0.029      12

VASP's OSZICAR for AgSbO3, on the final 4×4×4 k-mesh:
       N       E                     dE             d eps       ncg     rms          rms(c)
DAV:   1    -0.269233978385E+03   -0.26923E+03   -0.48877E+00  3872   0.249E+01    0.319E+00
DAV:   2    -0.269218583556E+03    0.15395E-01   -0.47099E-01  4184   0.980E+00    0.181E+00
DAV:   3    -0.269221835274E+03   -0.32517E-02   -0.13553E-01  4136   0.516E+00    0.871E-01
DAV:   4    -0.269221826741E+03    0.85326E-05   -0.18155E-02  4224   0.144E+00    0.101E+00
DAV:   5    -0.269222858609E+03   -0.10319E-02   -0.27070E-03  4200   0.552E-01    0.932E-01
DAV:   6    -0.269222947229E+03   -0.88619E-04   -0.41658E-02  3848   0.309E+00    0.310E+00
DAV:   7    -0.269220656874E+03    0.22904E-02   -0.88897E-03  4048   0.142E+00    0.837E-01
DAV:   8    -0.269220678411E+03   -0.21538E-04   -0.87016E-04  4152   0.253E-01    0.353E-01
DAV:   9    -0.269220691546E+03   -0.13135E-04   -0.62892E-05  3120   0.768E-02    0.261E-01
DAV:  10    -0.269220707912E+03   -0.16366E-04   -0.85455E-05  2984   0.140E-01    0.816E-02
DAV:  11    -0.269220708672E+03   -0.76014E-06   -0.29390E-05  2088   0.503E-02
   1 F= -.26922071E+03 E0= -.26922071E+03  d E =-.752529E-39

Ag3SbO4, as DFT relaxed it:
P4122; a 7.106, b 7.106, c 8.692, α 90.0, β 90.0, γ 90.0
Ag 4a 0.743 0.000 0.750
Ag 4a 0.183 0.000 0.750
Ag 4b 0.798 0.500 0.750
Sb 4b 0.277 0.500 0.750
O 8d 0.484 0.697 0.731
O 8d 0.083 0.304 0.735
Ag has 2 to 6 O at 2.15–2.64 Å; Sb has 6 O at 1.96–2.04 Å.

The relaxation of Ag3SbO4 on the coarser k-mesh, printed by the script:
step   energy/eV  volume/Å³  force/(eV/Å)  pressure/GPa  cycles
   1  -444.30762    448.882        0.0597        -1.863      11
   2  -444.37071    438.947        0.0254         0.092      16

VASP's OSZICAR for Ag3SbO4, on the final 3×3×3 k-mesh:
       N       E                     dE             d eps       ncg     rms          rms(c)
DAV:   1    -0.444466147965E+03   -0.44447E+03   -0.79117E+00  5088   0.221E+01    0.361E+00
DAV:   2    -0.444388827045E+03    0.77321E-01   -0.70183E-01  5488   0.105E+01    0.185E+00
DAV:   3    -0.444386221536E+03    0.26055E-02   -0.21243E-01  5448   0.432E+00    0.104E+00
DAV:   4    -0.444387823614E+03   -0.16021E-02   -0.33479E-02  5448   0.147E+00    0.873E-01
DAV:   5    -0.444388169875E+03   -0.34626E-03   -0.69925E-03  5504   0.624E-01    0.243E-01
DAV:   6    -0.444388069096E+03    0.10078E-03   -0.29347E-03  5520   0.564E-01    0.110E-01
DAV:   7    -0.444388145222E+03   -0.76126E-04   -0.69597E-04  5400   0.160E-01    0.215E-02
DAV:   8    -0.444388151118E+03   -0.58962E-05   -0.11648E-04  3000   0.978E-02    0.911E-03
DAV:   9    -0.444388161638E+03   -0.10519E-04   -0.39345E-05  2592   0.685E-02    0.284E-03
DAV:  10    -0.444388161499E+03    0.13867E-06   -0.10417E-05  2112   0.552E-02
   1 F= -.44438816E+03 E0= -.44438816E+03  d E =-.120058E-10

Tl5SbO5, as DFT relaxed it:
Cmc21; a 10.748, b 11.818, c 13.462, α 90.0, β 90.0, γ 90.0
Tl 4a 0.500 0.235 0.899
Tl 4a 0.500 0.988 0.244
Tl 8b 0.338 0.981 0.998
Tl 8b 0.163 0.035 0.256
Tl 8b 0.666 0.293 0.385
Tl 8b 0.661 0.260 0.133
Sb 4a 0.500 0.745 0.107
Sb 4a 0.500 0.507 0.518
O 4a 0.500 0.565 0.656
O 4a 0.500 0.443 0.382
O 4a 0.500 0.325 0.740
O 4a 0.500 0.191 0.469
O 8b 0.135 0.115 0.483
O 8b 0.633 0.854 0.143
O 8b 0.622 0.622 0.059
Tl has 2 to 4 O at 2.38–2.88 Å; Sb has 6 O at 1.98–2.09 Å.

The relaxation of Tl5SbO5 on the coarser k-mesh, printed by the script:
step    energy/eV  volume/Å³  force/(eV/Å)  pressure/GPa  cycles
   1  -1315.54934    904.714        0.1138        -1.367      11
   2  -1315.67454    886.737        0.1239        -0.987      15
   3  -1315.76187    867.524        0.0715        -0.429      15
   4  -1315.77825    854.902        0.0189         0.034      13

VASP's OSZICAR for Tl5SbO5, on the final 3×3×2 k-mesh:
       N       E                     dE             d eps       ncg     rms          rms(c)
DAV:   1    -0.131565082072E+04   -0.13157E+04   -0.89643E+00  7256   0.234E+01    0.264E+00
DAV:   2    -0.131571321037E+04   -0.62390E-01   -0.16418E+00  9312   0.872E+00    0.143E+00
DAV:   3    -0.131572617575E+04   -0.12965E-01   -0.21469E-01  9264   0.385E+00    0.707E-01
DAV:   4    -0.131573004544E+04   -0.38697E-02   -0.40374E-02  9312   0.159E+00    0.484E-01
DAV:   5    -0.131573150507E+04   -0.14596E-02   -0.11255E-02  9320   0.731E-01    0.203E-01
DAV:   6    -0.131573168247E+04   -0.17739E-03   -0.37003E-03  8424   0.511E-01    0.932E-02
DAV:   7    -0.131573176861E+04   -0.86141E-04   -0.10564E-03  7624   0.206E-01    0.358E-02
DAV:   8    -0.131573178657E+04   -0.17964E-04   -0.35285E-04  5200   0.135E-01    0.162E-02
DAV:   9    -0.131573179285E+04   -0.62762E-05   -0.13429E-04  4560   0.875E-02    0.124E-02
DAV:  10    -0.131573178510E+04    0.77499E-05   -0.55384E-05  4008   0.650E-02
   1 F= -.13157318E+04 E0= -.13157318E+04  d E =-.706229E-33

RbTl3O5, as DFT relaxed it:
Pnma; a 9.899, b 3.468, c 17.358, α 90.0, β 90.0, γ 90.0
Rb 4c 0.025 0.250 0.130
Tl 4c 0.678 0.250 0.184
Tl 4c 0.844 0.250 0.514
Tl 4c 0.621 0.250 0.844
O 4c 0.520 0.250 0.075
O 4c 0.747 0.250 0.949
O 4c 0.778 0.250 0.295
O 4c 0.719 0.250 0.619
O 4c 0.947 0.250 0.729
Rb has 7 O at 2.82–3.16 Å; Tl has 4 or 6 O at 2.14–2.45 Å.

The relaxation of RbTl3O5 on the coarser k-mesh, printed by the script:
step   energy/eV  volume/Å³  force/(eV/Å)  pressure/GPa  cycles
   1  -845.54326    608.371        0.1084        -1.204      11
   2  -845.58862    596.278         0.101         0.034      17
   3  -845.60231    595.898        0.0216         0.049      24

VASP's OSZICAR for RbTl3O5, on the final 7×3×2 k-mesh:
       N       E                     dE             d eps       ncg     rms          rms(c)
DAV:   1    -0.845965823757E+03   -0.84597E+03   -0.86382E+00 10680   0.251E+01    0.376E+01
DAV:   2    -0.845691735284E+03    0.27409E+00   -0.16861E+00 10872   0.147E+01    0.271E+01
DAV:   3    -0.846119349259E+03   -0.42761E+00   -0.10745E+00 11616   0.118E+01    0.181E+01
DAV:   4    -0.845624549547E+03    0.49480E+00   -0.53677E-01 11384   0.851E+00    0.267E+00
DAV:   5    -0.845660230524E+03   -0.35681E-01   -0.35757E-01 12824   0.208E+00    0.539E+00
DAV:   6    -0.845659164172E+03    0.10664E-02   -0.31042E-02 12720   0.963E-01    0.184E+00
DAV:   7    -0.845659575412E+03   -0.41124E-03   -0.90467E-03 12080   0.538E-01    0.283E+00
DAV:   8    -0.845659761218E+03   -0.18581E-03   -0.20695E-03 13336   0.302E-01    0.935E-01
DAV:   9    -0.845659518186E+03    0.24303E-03   -0.83226E-04 11784   0.247E-01    0.376E-01
DAV:  10    -0.845659520604E+03   -0.24178E-05   -0.45578E-04 12368   0.118E-01    0.180E-01
DAV:  11    -0.845659524202E+03   -0.35985E-05   -0.50932E-05  7008   0.389E-02
   1 F= -.84565952E+03 E0= -.84565952E+03  d E =-.329186E-24

TlSb5O13, as DFT relaxed it:
P21/m; a 5.569, b 16.977, c 5.572, α 90.0, β 107.3, γ 90.0
Tl 2e 0.371 0.250 0.630
Sb 4f 0.114 0.076 0.886
Sb 2d 0.500 0.000 0.500
Sb 4f 0.267 0.862 0.733
O 2e 0.689 0.250 0.309
O 4f 0.052 0.851 0.947
O 4f 0.516 0.112 0.483
O 4f 0.810 0.000 0.810
O 4f 0.432 0.131 0.976
O 4f 0.976 0.869 0.431
O 4f 0.727 0.010 0.275
Tl has 7 O at 2.68–2.87 Å; Sb has 6 O at 1.91–2.18 Å.

The relaxation of TlSb5O13 on the coarser k-mesh, printed by the script:
step   energy/eV  volume/Å³  force/(eV/Å)  pressure/GPa  cycles
   1  -564.95633    508.433        0.1008        -1.477      11
   2  -564.98271    503.063        0.0149         0.065      12

VASP's OSZICAR for TlSb5O13, on the final 5×5×2 k-mesh:
       N       E                     dE             d eps       ncg     rms          rms(c)
DAV:   1    -0.564891646179E+03   -0.56489E+03   -0.77136E+00 19128   0.284E+01    0.350E+00
DAV:   2    -0.564981156487E+03   -0.89510E-01   -0.12714E+00 22032   0.102E+01    0.269E+00
DAV:   3    -0.564993664355E+03   -0.12508E-01   -0.16163E-01 22032   0.406E+00    0.841E-01
DAV:   4    -0.564997634931E+03   -0.39706E-02   -0.37495E-02 22040   0.182E+00    0.361E-01
DAV:   5    -0.564997755647E+03   -0.12072E-03   -0.68402E-03 21816   0.849E-01    0.294E-01
DAV:   6    -0.564997914748E+03   -0.15910E-03   -0.19418E-03 21672   0.337E-01    0.122E-01
DAV:   7    -0.564997823193E+03    0.91555E-04   -0.70795E-04 19760   0.384E-01    0.157E-01
DAV:   8    -0.564997834526E+03   -0.11334E-04   -0.14777E-04 13496   0.117E-01    0.376E-02
DAV:   9    -0.564997836626E+03   -0.21000E-05   -0.45624E-05 11616   0.767E-02
   1 F= -.56499784E+03 E0= -.56499784E+03  d E =-.107717E-18
